# Excerpts of the magnetic runs: Pd2SCl6 (part 1 of 2)

The nominal charges in Pd2SCl6 are Pd +4, S -2 and Cl -1.

Starting structure, polymorph S1, as r²SCAN+rVV10 relaxed it
atoms  volume (Å³ an atom)
18     25.575

Our DFT code, linear response in r²SCAN+U, polymorph S1, in a first state, with U in = Pd 4.0 eV, cell repeated 1×1×1
Crystal: 18 atoms, lattice volume = 460.347 Å³
Pd (atom 14 and its equivalents): n₀ = 9.0390, χ₀ = -0.1663 eV⁻¹, χ = -0.0944 eV⁻¹, U = 4.576 eV
Pd (atom 16 and its equivalents): n₀ = 8.9775, χ₀ = -0.1613 eV⁻¹, χ = -0.0970 eV⁻¹, U = 4.100 eV
Pd (atom 17 and its equivalents): n₀ = 8.9774, χ₀ = -0.1622 eV⁻¹, χ = -0.0973 eV⁻¹, U = 4.110 eV

U by element, polymorph S1. The U used comes from the state before the last search, as the mean over that element's sites, and the last column is how far it moves when recalculated in that search's lowest state
element  U used (eV)  from             change (eV)
Pd       4.34         linear response  no usable value

Occupation-matrix control in r²SCAN+U, polymorph S1, Pd with 6 electrons: 9 of 9 starts converged (the shell has 5 high-spin fillings), and the lowest 9 are listed
start                         above lowest (eV an ion)  gap (eV)  moments (μB)
↑ z2 xz yz x2-y2 xy, ↓ xz     0.0000                    2.12      Pd |m| 0.00 to 0.00
↑ z2 xz yz x2-y2 xy, ↓ z2     0.0000                    2.12      Pd |m| 0.00 to 0.00
↑ z2 xz yz x2-y2 xy, ↓ x2-y2  0.0000                    2.12      Pd |m| 0.00 to 0.00
↑ z2 xz yz xy, ↓ xz yz        0.0000                    2.12      Pd |m| 0.00 to 0.00
↑ z2 xz yz xy, ↓ xz xy        0.0000                    2.12      Pd |m| 0.00 to 0.00
↑ xz yz xy, ↓ xz yz xy        0.0000                    2.12      Pd |m| 0.00 to 0.00
↑ z2 xz yz, ↓ z2 xz yz        0.0000                    2.12      Pd |m| 0.00 to 0.00
↑ z2 xz yz x2-y2 xy, ↓ xy     0.3505                    0.36      Pd |m| 0.00 to 1.24
↑ z2 xz yz x2-y2 xy, ↓ yz     0.3864                    0.24      Cl |m| 0.00 to 0.15 Pd |m| 0.01 to 1.21

Our DFT code, U-ramping in r²SCAN+U, polymorph S1 (some columns)
ramp step   1: up U = 0.0000 eV  F+E_penalty+E_count = -42766.39340973 eV  (n_scf = 23, accepted)
ramp step   2: up U = 0.2500 eV  F+E_penalty+E_count = -42766.06710920 eV  (n_scf = 10, accepted)
ramp step   3: up U = 0.5000 eV  F+E_penalty+E_count = -42765.74306267 eV  (n_scf = 10, accepted)
ramp step   4: up U = 1.0000 eV  F+E_penalty+E_count = -42765.10132303 eV  (n_scf = 11, accepted)
ramp step   5: up U = 1.5000 eV  F+E_penalty+E_count = -42764.46743376 eV  (n_scf = 11, accepted)
ramp step   6: up U = 2.2500 eV  F+E_penalty+E_count = -42763.52987836 eV  (n_scf = 11, accepted)
ramp step   7: up U = 3.0000 eV  F+E_penalty+E_count = -42762.60656258 eV  (n_scf = 11, accepted)
ramp step   8: up U = 3.7500 eV  F+E_penalty+E_count = -42761.69587406 eV  (n_scf = 11, accepted)
ramp step   9: up U = 4.3400 eV  F+E_penalty+E_count = -42760.98745353 eV  (n_scf = 10, accepted)

The routes to the ground state at that U, polymorph S1. Each is named for its start, which the run is free to leave. The fillings tried have the nominal charge's count of electrons, or one within an electron of it. Where none of them beat the state that the search began with, an element's lowest filling is that state's
route                          E (eV)        gap (eV)  moments (μB)
lowest of all                  -42760.98745  2.12      Pd +0.00,+0.00,-0.00,-0.00
each element's lowest filling  -42760.98745  2.12      Pd +0.00,+0.00,+0.00,+0.00
Our code's search              -42760.98745  2.12      Pd +0.00,+0.00,+0.00,+0.00
U-ramping                      -42760.98745  2.12      Pd -0.00,-0.00,+0.00,+0.00

Starting structure, polymorph S33, as r²SCAN+rVV10 relaxed it
atoms  volume (Å³ an atom)
18     25.690

Our DFT code, linear response in r²SCAN+U, polymorph S33, in a first state, with U in = Pd 4.0 eV, cell repeated 1×1×1
Crystal: 18 atoms, lattice volume = 462.427 Å³
Pd (atom 14 and its equivalents): n₀ = 8.9517, χ₀ = -0.1478 eV⁻¹, χ = -0.0939 eV⁻¹, U = 3.889 eV
Pd (atom 15 and its equivalents): n₀ = 9.0372, χ₀ = -0.1703 eV⁻¹, χ = -0.0949 eV⁻¹, U = 4.671 eV
Pd (atom 16 and its equivalents): n₀ = 9.0371, χ₀ = -0.1703 eV⁻¹, χ = -0.0949 eV⁻¹, U = 4.671 eV
Pd (atom 17 and its equivalents): n₀ = 8.9518, χ₀ = -0.1478 eV⁻¹, χ = -0.0939 eV⁻¹, U = 3.887 eV

U by element, polymorph S33. The U used comes from the state before the last search, as the mean over that element's sites, and the last column is how far it moves when recalculated in that search's lowest state
element  U used (eV)  from             change (eV)
Pd       4.28         linear response  no usable value

Occupation-matrix control in r²SCAN+U, polymorph S33, Pd with 6 electrons: 9 of 9 starts converged, and the lowest 9 end within 1 meV an ion of each other
above lowest (eV an ion)  gap (eV)  moments (μB)
0.0000                    1.77      Pd |m| 0.00 to 0.00

Our DFT code, U-ramping in r²SCAN+U, polymorph S33 (some columns)
ramp step   1: up U = 0.0000 eV  F+E_penalty+E_count = -42766.09309748 eV  (n_scf = 22, accepted)
ramp step   2: up U = 0.2500 eV  F+E_penalty+E_count = -42765.77491978 eV  (n_scf = 10, accepted)
ramp step   3: up U = 0.5000 eV  F+E_penalty+E_count = -42765.45830230 eV  (n_scf = 10, accepted)
ramp step   4: up U = 1.0000 eV  F+E_penalty+E_count = -42764.82957520 eV  (n_scf = 10, accepted)
ramp step   5: up U = 1.5000 eV  F+E_penalty+E_count = -42764.20658249 eV  (n_scf = 10, accepted)
ramp step   6: up U = 2.2500 eV  F+E_penalty+E_count = -42763.28216168 eV  (n_scf = 11, accepted)
ramp step   7: up U = 3.0000 eV  F+E_penalty+E_count = -42762.36895516 eV  (n_scf = 11, accepted)
ramp step   8: up U = 3.7500 eV  F+E_penalty+E_count = -42761.46607255 eV  (n_scf = 10, accepted)
ramp step   9: up U = 4.2800 eV  F+E_penalty+E_count = -42760.83382269 eV  (n_scf = 10, accepted)

The routes to the ground state at that U, polymorph S33. Each is named for its start, which the run is free to leave. The fillings tried have the nominal charge's count of electrons, or one within an electron of it. Where none of them beat the state that the search began with, an element's lowest filling is that state's
route                          E (eV)        gap (eV)  moments (μB)
lowest of all                  -42760.83382  1.772     Pd +0.00,+0.00,-0.00,+0.00
each element's lowest filling  -42760.83382  1.772     Pd +0.00,+0.00,+0.00,+0.00
Our code's search              -42760.83382  1.772     Pd +0.00,+0.00,+0.00,+0.00
U-ramping                      -42760.83382  1.772     Pd +0.00,+0.00,-0.00,+0.00

Starting structure, polymorph S16, as r²SCAN+rVV10 relaxed it
atoms  volume (Å³ an atom)
36     25.365

Our DFT code, linear response in r²SCAN+U, polymorph S16, in a first state, with U in = Pd 4.0 eV, cell repeated 1×1×1
Crystal: 36 atoms, lattice volume = 913.139 Å³
Pd (atom 28 and its equivalents): n₀ = 8.9564, χ₀ = -0.1485 eV⁻¹, χ = -0.0937 eV⁻¹, U = 3.935 eV
Pd (atom 29 and its equivalents): n₀ = 9.0481, χ₀ = -0.1678 eV⁻¹, χ = -0.0945 eV⁻¹, U = 4.619 eV
Pd (atom 30 and its equivalents): n₀ = 9.0493, χ₀ = -0.1675 eV⁻¹, χ = -0.0944 eV⁻¹, U = 4.620 eV
Pd (atom 31 and its equivalents): n₀ = 8.9564, χ₀ = -0.1483 eV⁻¹, χ = -0.0937 eV⁻¹, U = 3.933 eV
Pd (atom 32 and its equivalents): n₀ = 8.9577, χ₀ = -0.1479 eV⁻¹, χ = -0.0938 eV⁻¹, U = 3.900 eV
Pd (atom 33 and its equivalents): n₀ = 9.0407, χ₀ = -0.1695 eV⁻¹, χ = -0.0951 eV⁻¹, U = 4.612 eV
Pd (atom 34 and its equivalents): n₀ = 9.0397, χ₀ = -0.1698 eV⁻¹, χ = -0.0952 eV⁻¹, U = 4.614 eV
Pd (atom 35 and its equivalents): n₀ = 8.9574, χ₀ = -0.1480 eV⁻¹, χ = -0.0938 eV⁻¹, U = 3.899 eV

U by element, polymorph S16. The U used comes from the state before the last search, as the mean over that element's sites, and the last column is how far it moves when recalculated in that search's lowest state
element  U used (eV)  from             change (eV)
Pd       4.27         linear response  no usable value

Occupation-matrix control in r²SCAN+U, polymorph S16, Pd with 6 electrons: 9 of 9 starts converged, and the lowest 9 end within 1 meV an ion of each other
above lowest (eV an ion)  gap (eV)  moments (μB)
0.0000                    1.72      Pd |m| 0.00 to 0.00

Our DFT code, U-ramping in r²SCAN+U, polymorph S16 (some columns)
ramp step   1: up U = 0.0000 eV  F+E_penalty+E_count = -85532.24087702 eV  (n_scf = 23, accepted)
ramp step   2: up U = 0.2500 eV  F+E_penalty+E_count = -85531.60695286 eV  (n_scf = 10, accepted)
ramp step   3: up U = 0.5000 eV  F+E_penalty+E_count = -85530.97620516 eV  (n_scf = 10, accepted)
ramp step   4: up U = 1.0000 eV  F+E_penalty+E_count = -85529.72384213 eV  (n_scf = 11, accepted)
ramp step   5: up U = 1.5000 eV  F+E_penalty+E_count = -85528.48303365 eV  (n_scf = 11, accepted)
ramp step   6: up U = 2.2500 eV  F+E_penalty+E_count = -85526.64198077 eV  (n_scf = 11, accepted)
ramp step   7: up U = 3.0000 eV  F+E_penalty+E_count = -85524.82325553 eV  (n_scf = 11, accepted)
ramp step   8: up U = 3.7500 eV  F+E_penalty+E_count = -85523.02498628 eV  (n_scf = 11, accepted)
ramp step   9: up U = 4.2700 eV  F+E_penalty+E_count = -85521.78931805 eV  (n_scf = 10, accepted)

The routes to the ground state at that U, polymorph S16. Each is named for its start, which the run is free to leave. The fillings tried have the nominal charge's count of electrons, or one within an electron of it. Where none of them beat the state that the search began with, an element's lowest filling is that state's
route                          E (eV)        gap (eV)  moments (μB)
lowest of all                  -85521.78932  1.718     Pd -0.00,+0.00,+0.00,-0.00,-0.00,+0.00,+0.00,-0.00
each element's lowest filling  -85521.7893   1.716     Pd +0.00,+0.00,+0.00,+0.00,+0.00,+0.00,+0.00,+0.00
Our code's search              -85521.78932  1.718     Pd +0.00,+0.00,+0.00,+0.00,+0.00,+0.00,+0.00,+0.00
U-ramping                      -85521.78932  1.718     Pd -0.00,+0.00,+0.00,-0.00,-0.00,+0.00,+0.00,-0.00

Starting structure, polymorph S29, as r²SCAN+rVV10 relaxed it
atoms  volume (Å³ an atom)
54     25.014

Our DFT code, linear response in r²SCAN+U, polymorph S29, in a first state, with U in = Pd 4.0 eV, cell repeated 1×1×1
Crystal: 54 atoms, lattice volume = 1350.759 Å³
Pd (atom 42 and its equivalents): n₀ = 8.9617, χ₀ = -0.1484 eV⁻¹, χ = -0.0937 eV⁻¹, U = 3.939 eV
Pd (atom 43 and its equivalents): n₀ = 9.0419, χ₀ = -0.1690 eV⁻¹, χ = -0.0949 eV⁻¹, U = 4.626 eV
Pd (atom 44 and its equivalents): n₀ = 9.0418, χ₀ = -0.1690 eV⁻¹, χ = -0.0948 eV⁻¹, U = 4.626 eV
Pd (atom 45 and its equivalents): n₀ = 8.9646, χ₀ = -0.1488 eV⁻¹, χ = -0.0938 eV⁻¹, U = 3.942 eV
Pd (atom 46 and its equivalents): n₀ = 8.9577, χ₀ = -0.1481 eV⁻¹, χ = -0.0938 eV⁻¹, U = 3.910 eV
Pd (atom 47 and its equivalents): n₀ = 9.0446, χ₀ = -0.1690 eV⁻¹, χ = -0.0949 eV⁻¹, U = 4.626 eV
Pd (atom 48 and its equivalents): n₀ = 9.0377, χ₀ = -0.1706 eV⁻¹, χ = -0.0953 eV⁻¹, U = 4.631 eV
Pd (atom 49 and its equivalents): n₀ = 8.9577, χ₀ = -0.1481 eV⁻¹, χ = -0.0938 eV⁻¹, U = 3.910 eV
(the other sites' lines are left out, though they count in each element's mean)

U by element, polymorph S29. The U used comes from the state before the last search, as the mean over that element's sites, and the last column is how far it moves when recalculated in that search's lowest state
element  U used (eV)  from             change (eV)
Pd       4.28         linear response  no usable value

Occupation-matrix control in r²SCAN+U, polymorph S29, Pd with 6 electrons: 9 of 9 starts converged, and the lowest 9 end within 1 meV an ion of each other
above lowest (eV an ion)  gap (eV)  moments (μB)
0.0000                    1.73      Pd |m| 0.00 to 0.00

Our DFT code, U-ramping in r²SCAN+U, polymorph S29 (some columns)
ramp step   1: up U = 0.0000 eV  F+E_penalty+E_count = -128298.16086093 eV  (n_scf = 22, accepted)
ramp step   2: up U = 0.2500 eV  F+E_penalty+E_count = -128297.20447704 eV  (n_scf = 11, accepted)
ramp step   3: up U = 0.5000 eV  F+E_penalty+E_count = -128296.25300908 eV  (n_scf = 11, accepted)
ramp step   4: up U = 1.0000 eV  F+E_penalty+E_count = -128294.36421378 eV  (n_scf = 11, accepted)
ramp step   5: up U = 1.5000 eV  F+E_penalty+E_count = -128292.49331877 eV  (n_scf = 11, accepted)
ramp step   6: up U = 2.2500 eV  F+E_penalty+E_count = -128289.71822318 eV  (n_scf = 12, accepted)
ramp step   7: up U = 3.0000 eV  F+E_penalty+E_count = -128286.97774466 eV  (n_scf = 11, accepted)
ramp step   8: up U = 3.7500 eV  F+E_penalty+E_count = -128284.26898282 eV  (n_scf = 11, accepted)
ramp step   9: up U = 4.2800 eV  F+E_penalty+E_count = -128282.37251169 eV  (n_scf = 11, accepted)

The routes to the ground state at that U, polymorph S29. Each is named for its start, which the run is free to leave. The fillings tried have the nominal charge's count of electrons, or one within an electron of it. Where none of them beat the state that the search began with, an element's lowest filling is that state's
route                          E (eV)         gap (eV)  moments (μB)
lowest of all                  -128282.37251  1.733     Pd |m| 0.00 to 0.00
each element's lowest filling  -128282.37251  1.734     Pd |m| 0.00 to 0.00
Our code's search              -128282.37251  1.734     Pd |m| 0.00 to 0.00
U-ramping                      -128282.37251  1.734     Pd |m| 0.00 to 0.00

Starting structure, polymorph S3, as r²SCAN+rVV10 relaxed it
atoms  volume (Å³ an atom)
54     24.512

Our DFT code, linear response in r²SCAN+U, polymorph S3, in a first state, with U in = Pd 4.0 eV, cell repeated 1×1×1
Crystal: 54 atoms, lattice volume = 1323.673 Å³
Pd (atom 42 and its equivalents): n₀ = 9.0340, χ₀ = -0.1730 eV⁻¹, χ = -0.0960 eV⁻¹, U = 4.630 eV
Pd (atom 43 and its equivalents): n₀ = 9.0354, χ₀ = -0.1691 eV⁻¹, χ = -0.0951 eV⁻¹, U = 4.598 eV
Pd (atom 44 and its equivalents): n₀ = 8.9837, χ₀ = -0.1632 eV⁻¹, χ = -0.0972 eV⁻¹, U = 4.156 eV
Pd (atom 45 and its equivalents): n₀ = 8.9920, χ₀ = -0.1654 eV⁻¹, χ = -0.0976 eV⁻¹, U = 4.189 eV
Pd (atom 46 and its equivalents): n₀ = 9.0392, χ₀ = -0.1694 eV⁻¹, χ = -0.0951 eV⁻¹, U = 4.606 eV
Pd (atom 47 and its equivalents): n₀ = 9.0406, χ₀ = -0.1690 eV⁻¹, χ = -0.0950 eV⁻¹, U = 4.608 eV
Pd (atom 48 and its equivalents): n₀ = 8.9808, χ₀ = -0.1614 eV⁻¹, χ = -0.0967 eV⁻¹, U = 4.139 eV
Pd (atom 49 and its equivalents): n₀ = 8.9793, χ₀ = -0.1618 eV⁻¹, χ = -0.0969 eV⁻¹, U = 4.134 eV
(the other sites' lines are left out, though they count in each element's mean)

Our DFT code, linear response in r²SCAN+U, polymorph S3, in the lowest state of the search below, with U in = Pd 4.38 eV, cell repeated 1×1×1
Crystal: 54 atoms, lattice volume = 1323.673 Å³
Pd (atom 42 and its equivalents): n₀ = 9.0400, χ₀ = -0.1706 eV⁻¹, χ = -0.0952 eV⁻¹, U = 4.640 eV
Pd (atom 43 and its equivalents): n₀ = 9.0412, χ₀ = -0.1668 eV⁻¹, χ = -0.0943 eV⁻¹, U = 4.610 eV
Pd (atom 44 and its equivalents): n₀ = 8.9862, χ₀ = -0.1618 eV⁻¹, χ = -0.0966 eV⁻¹, U = 4.165 eV
Pd (atom 45 and its equivalents): n₀ = 8.9947, χ₀ = -0.1639 eV⁻¹, χ = -0.0970 eV⁻¹, U = 4.199 eV
Pd (atom 46 and its equivalents): n₀ = 9.0447, χ₀ = -0.1673 eV⁻¹, χ = -0.0944 eV⁻¹, U = 4.617 eV
Pd (atom 47 and its equivalents): n₀ = 9.0461, χ₀ = -0.1669 eV⁻¹, χ = -0.0942 eV⁻¹, U = 4.620 eV
Pd (atom 48 and its equivalents): n₀ = 8.9834, χ₀ = -0.1599 eV⁻¹, χ = -0.0961 eV⁻¹, U = 4.149 eV
Pd (atom 49 and its equivalents): n₀ = 8.9816, χ₀ = -0.1605 eV⁻¹, χ = -0.0964 eV⁻¹, U = 4.144 eV
(the other sites' lines are left out, though they count in each element's mean)

U by element, polymorph S3. The U used comes from the state before the last search, as the mean over that element's sites, and the last column is how far it moves when recalculated in that search's lowest state
element  U used (eV)  from             change (eV)
Pd       4.38         linear response  0.01

Occupation-matrix control in r²SCAN+U, polymorph S3, Pd with 6 electrons: 9 of 9 starts converged (the shell has 5 high-spin fillings), and the lowest 9 are listed
start                         above lowest (eV an ion)  gap (eV)  moments (μB)
↑ z2 xz yz xy, ↓ xz yz        0.0000                    1.90      Pd |m| 0.00 to 0.00
↑ z2 xz yz xy, ↓ xz xy        0.0000                    1.90      Pd |m| 0.00 to 0.00
↑ xz yz xy, ↓ xz yz xy        0.0000                    1.90      Pd |m| 0.00 to 0.00
↑ z2 xz yz, ↓ z2 xz yz        0.0000                    1.90      Pd |m| 0.00 to 0.00
↑ z2 xz yz x2-y2 xy, ↓ yz     0.1166                    0.51      Pd |m| 0.00 to 1.24
↑ z2 xz yz x2-y2 xy, ↓ xy     0.1182                    0.50      Pd |m| 0.00 to 1.24
↑ z2 xz yz x2-y2 xy, ↓ x2-y2  0.1182                    0.51      Pd |m| 0.00 to 1.24
↑ z2 xz yz x2-y2 xy, ↓ z2     0.3864                    0.15      Cl |m| 0.00 to 0.16 Pd |m| 0.00 to 1.20
↑ z2 xz yz x2-y2 xy, ↓ xz     0.6201                    0.16      Cl |m| 0.00 to 0.19 Pd |m| 0.01 to 1.24

Our DFT code, U-ramping in r²SCAN+U, polymorph S3 (some columns)
ramp step   1: up U = 0.0000 eV  F+E_penalty+E_count = -128298.77052852 eV  (n_scf = 22, accepted)
ramp step   2: up U = 0.2500 eV  F+E_penalty+E_count = -128297.78434587 eV  (n_scf = 11, accepted)
ramp step   3: up U = 0.5000 eV  F+E_penalty+E_count = -128296.80508755 eV  (n_scf = 11, accepted)
ramp step   4: up U = 1.0000 eV  F+E_penalty+E_count = -128294.86612934 eV  (n_scf = 11, accepted)
ramp step   5: up U = 1.5000 eV  F+E_penalty+E_count = -128292.95139718 eV  (n_scf = 11, accepted)
ramp step   6: up U = 2.2500 eV  F+E_penalty+E_count = -128290.12040522 eV  (n_scf = 12, accepted)
ramp step   7: up U = 3.0000 eV  F+E_penalty+E_count = -128287.33363378 eV  (n_scf = 12, accepted)
ramp step   8: up U = 3.7500 eV  F+E_penalty+E_count = -128284.58619295 eV  (n_scf = 11, accepted)
ramp step   9: up U = 4.3800 eV  F+E_penalty+E_count = -128282.30571295 eV  (n_scf = 11, accepted)

The routes to the ground state at that U, polymorph S3. Each is named for its start, which the run is free to leave. The fillings tried have the nominal charge's count of electrons, or one within an electron of it. Where none of them beat the state that the search began with, an element's lowest filling is that state's
route                          E (eV)         gap (eV)  moments (μB)
lowest of all                  -128282.30571  1.903     Pd |m| 0.00 to 0.00
each element's lowest filling  -128282.30569  1.902     Pd |m| 0.00 to 0.00
Our code's search              -128282.30571  1.903     Pd |m| 0.00 to 0.00
U-ramping                      -128282.30571  1.903     Pd |m| 0.00 to 0.00

Unlike fillings after relaxation of the cell and atoms in r²SCAN+U+D4, polymorph S3
state      atoms  volume (Å³ an atom)  space group  E (eV)         gap (eV)  moments (μB)
filling 1  54     25.05                P1           -128287.66744  1.864     Pd |m| 0.00 to 0.00
filling 2  54     25.0                 P1           -128286.72592  1.135     Cl |m| 0.00 to 0.10 Pd |m| 0.00 to 1.31

The same in HSE06+D4, polymorph S3
state      E (eV)         gap (eV)  moments (μB)
filling 1  -128038.93477  2.545     Pd |m| 0.00 to 0.00
filling 2  -128037.67855  0.813     Pd |m| 0.00 to 1.29

The lowest order after its own relaxation in r²SCAN+U+D4, polymorph S3
state         atoms  volume (Å³ an atom)  space group  E (eV)         gap (eV)  moments (μB)
lowest order  54     25.05                P1           -128287.66744  1.864     Pd |m| 0.00 to 0.00

Our DFT code, high-frequency dielectric tensor by linear response in HSE06, polymorph S3, and the hybrid's share of exact exchange
  3.792    0.303   -0.071
  0.303    3.722   -0.201
 -0.071   -0.201    4.186
3 / trace = 3 / 11.701 = 0.256
Our DFT code warned that the k-mesh looks too coarse for this response.

On the structure relaxed in r2SCAN+EpsX+D4, polymorph S3 (54 atoms, P1, 25.059 Å³ an atom). The gaps are between the points of a coarse k-mesh, and so are upper limits
method and order              E (eV)        gap (eV)  net moment (μB)  moments (μB)
r2SCAN+EpsX+D4, lowest order  -128284.5977  3.642     0.0              Pd |m| 0.00 to 0.00
HSE06+D4, lowest order        -128039.1091  2.649     0.0              Pd |m| 0.00 to 0.00

Starting structure, polymorph S30, as r²SCAN+rVV10 relaxed it
atoms  volume (Å³ an atom)
36     24.873

Our DFT code, linear response in r²SCAN+U, polymorph S30, in a first state, with U in = Pd 4.0 eV, cell repeated 1×1×1
Crystal: 36 atoms, lattice volume = 895.435 Å³
Pd (atom 28 and its equivalents): n₀ = 8.9629, χ₀ = -0.1491 eV⁻¹, χ = -0.0939 eV⁻¹, U = 3.945 eV
Pd (atom 29 and its equivalents): n₀ = 9.0401, χ₀ = -0.1703 eV⁻¹, χ = -0.0951 eV⁻¹, U = 4.644 eV
Pd (atom 30 and its equivalents): n₀ = 9.0370, χ₀ = -0.1708 eV⁻¹, χ = -0.0953 eV⁻¹, U = 4.641 eV
Pd (atom 31 and its equivalents): n₀ = 8.9634, χ₀ = -0.1487 eV⁻¹, χ = -0.0939 eV⁻¹, U = 3.925 eV
Pd (atom 32 and its equivalents): n₀ = 8.9634, χ₀ = -0.1487 eV⁻¹, χ = -0.0939 eV⁻¹, U = 3.925 eV
Pd (atom 33 and its equivalents): n₀ = 9.0370, χ₀ = -0.1709 eV⁻¹, χ = -0.0953 eV⁻¹, U = 4.641 eV
Pd (atom 34 and its equivalents): n₀ = 9.0401, χ₀ = -0.1704 eV⁻¹, χ = -0.0951 eV⁻¹, U = 4.644 eV
Pd (atom 35 and its equivalents): n₀ = 8.9628, χ₀ = -0.1490 eV⁻¹, χ = -0.0938 eV⁻¹, U = 3.945 eV

U by element, polymorph S30. The U used comes from the state before the last search, as the mean over that element's sites, and the last column is how far it moves when recalculated in that search's lowest state
element  U used (eV)  from             change (eV)
Pd       4.29         linear response  no usable value

Occupation-matrix control in r²SCAN+U, polymorph S30, Pd with 6 electrons: 9 of 9 starts converged, and the lowest 9 end within 1 meV an ion of each other
above lowest (eV an ion)  gap (eV)  moments (μB)
0.0000                    1.77      Pd |m| 0.00 to 0.00

Our DFT code, U-ramping in r²SCAN+U, polymorph S30 (some columns)
ramp step   1: up U = 0.0000 eV  F+E_penalty+E_count = -85532.07790450 eV  (n_scf = 22, accepted)
ramp step   2: up U = 0.2500 eV  F+E_penalty+E_count = -85531.43780122 eV  (n_scf = 10, accepted)
ramp step   3: up U = 0.5000 eV  F+E_penalty+E_count = -85530.80108113 eV  (n_scf = 10, accepted)
ramp step   4: up U = 1.0000 eV  F+E_penalty+E_count = -85529.53735891 eV  (n_scf = 11, accepted)
ramp step   5: up U = 1.5000 eV  F+E_penalty+E_count = -85528.28591985 eV  (n_scf = 11, accepted)
ramp step   6: up U = 2.2500 eV  F+E_penalty+E_count = -85526.43016475 eV  (n_scf = 11, accepted)
ramp step   7: up U = 3.0000 eV  F+E_penalty+E_count = -85524.59808125 eV  (n_scf = 11, accepted)
ramp step   8: up U = 3.7500 eV  F+E_penalty+E_count = -85522.78764994 eV  (n_scf = 11, accepted)
ramp step   9: up U = 4.2900 eV  F+E_penalty+E_count = -85521.49653991 eV  (n_scf = 10, accepted)

The routes to the ground state at that U, polymorph S30. Each is named for its start, which the run is free to leave. The fillings tried have the nominal charge's count of electrons, or one within an electron of it. Where none of them beat the state that the search began with, an element's lowest filling is that state's
route                          E (eV)        gap (eV)  moments (μB)
lowest of all                  -85521.49654  1.768     Pd +0.00,+0.00,+0.00,+0.00,+0.00,+0.00,+0.00,+0.00
each element's lowest filling  -85521.49652  1.768     Pd +0.00,+0.00,+0.00,+0.00,+0.00,+0.00,+0.00,+0.00
Our code's search              -85521.49654  1.769     Pd +0.00,+0.00,+0.00,+0.00,+0.00,+0.00,+0.00,+0.00
U-ramping                      -85521.49654  1.769     Pd -0.00,-0.00,-0.00,-0.00,+0.00,+0.00,-0.00,-0.00

Starting structure, polymorph S38, as r²SCAN+rVV10 relaxed it
atoms  volume (Å³ an atom)
36     25.279

Our DFT code, linear response in r²SCAN+U, polymorph S38, in a first state, with U in = Pd 4.0 eV, cell repeated 1×1×1
Crystal: 36 atoms, lattice volume = 910.044 Å³
Pd (atom 28 and its equivalents): n₀ = 8.9549, χ₀ = -0.1480 eV⁻¹, χ = -0.0937 eV⁻¹, U = 3.922 eV
Pd (atom 29 and its equivalents): n₀ = 9.0470, χ₀ = -0.1681 eV⁻¹, χ = -0.0946 eV⁻¹, U = 4.626 eV
Pd (atom 30 and its equivalents): n₀ = 9.0460, χ₀ = -0.1686 eV⁻¹, χ = -0.0947 eV⁻¹, U = 4.628 eV
Pd (atom 31 and its equivalents): n₀ = 8.9528, χ₀ = -0.1479 eV⁻¹, χ = -0.0936 eV⁻¹, U = 3.917 eV
Pd (atom 32 and its equivalents): n₀ = 8.9575, χ₀ = -0.1516 eV⁻¹, χ = -0.0946 eV⁻¹, U = 3.972 eV
Pd (atom 33 and its equivalents): n₀ = 9.0415, χ₀ = -0.1709 eV⁻¹, χ = -0.0954 eV⁻¹, U = 4.635 eV
Pd (atom 34 and its equivalents): n₀ = 9.0407, χ₀ = -0.1702 eV⁻¹, χ = -0.0951 eV⁻¹, U = 4.637 eV
Pd (atom 35 and its equivalents): n₀ = 8.9567, χ₀ = -0.1515 eV⁻¹, χ = -0.0947 eV⁻¹, U = 3.958 eV

Our DFT code, linear response in r²SCAN+U, polymorph S38, in the lowest state of the search below, with U in = Pd 4.29 eV, cell repeated 1×1×1
Crystal: 36 atoms, lattice volume = 910.044 Å³
Pd (atom 28 and its equivalents): n₀ = 8.9563, χ₀ = -0.1477 eV⁻¹, χ = -0.0934 eV⁻¹, U = 3.936 eV
Pd (atom 29 and its equivalents): n₀ = 9.0514, χ₀ = -0.1666 eV⁻¹, χ = -0.0940 eV⁻¹, U = 4.634 eV
Pd (atom 30 and its equivalents): n₀ = 9.0504, χ₀ = -0.1671 eV⁻¹, χ = -0.0942 eV⁻¹, U = 4.636 eV
Pd (atom 31 and its equivalents): n₀ = 8.9541, χ₀ = -0.1476 eV⁻¹, χ = -0.0934 eV⁻¹, U = 3.931 eV
Pd (atom 32 and its equivalents): n₀ = 8.9592, χ₀ = -0.1511 eV⁻¹, χ = -0.0943 eV⁻¹, U = 3.986 eV
Pd (atom 33 and its equivalents): n₀ = 9.0461, χ₀ = -0.1693 eV⁻¹, χ = -0.0948 eV⁻¹, U = 4.643 eV
Pd (atom 34 and its equivalents): n₀ = 9.0453, χ₀ = -0.1686 eV⁻¹, χ = -0.0946 eV⁻¹, U = 4.645 eV
Pd (atom 35 and its equivalents): n₀ = 8.9583, χ₀ = -0.1510 eV⁻¹, χ = -0.0944 eV⁻¹, U = 3.971 eV

U by element, polymorph S38. The U used comes from the state before the last search, as the mean over that element's sites, and the last column is how far it moves when recalculated in that search's lowest state
element  U used (eV)  from             change (eV)
Pd       4.29         linear response  0.01

Occupation-matrix control in r²SCAN+U, polymorph S38, Pd with 6 electrons: 9 of 9 starts converged (the shell has 5 high-spin fillings), and the lowest 9 are listed
start                         above lowest (eV an ion)  gap (eV)  moments (μB)
↑ z2 xz yz x2-y2 xy, ↓ xz     0.0000                    1.58      Pd |m| 0.00 to 0.00
↑ z2 xz yz x2-y2 xy, ↓ xy     0.0000                    1.58      Pd |m| 0.00 to 0.00
↑ z2 xz yz x2-y2 xy, ↓ z2     0.0000                    1.58      Pd |m| 0.00 to 0.00
↑ z2 xz yz x2-y2 xy, ↓ x2-y2  0.0000                    1.58      Pd |m| 0.00 to 0.00
↑ z2 xz yz xy, ↓ xz yz        0.0000                    1.58      Pd |m| 0.00 to 0.00
↑ z2 xz yz xy, ↓ xz xy        0.0000                    1.58      Pd |m| 0.00 to 0.00
↑ xz yz xy, ↓ xz yz xy        0.0000                    1.58      Pd |m| 0.00 to 0.00
↑ z2 xz yz, ↓ z2 xz yz        0.0000                    1.58      Pd |m| 0.00 to 0.00
↑ z2 xz yz x2-y2 xy, ↓ yz     0.1582                    0.26      Pd |m| 0.00 to 1.27
